# A search for the whole electrode reaction for F2-2: YbUCr2Se6

Its self-consistent runs, the preliminary ones and those for corrections included. Energies and band edges depend on the program, functional, cutoff and k-points. VASP's pressures are less well converged than its energies
| Program | Functional | Cutoff (eV) | Cell | Å³/atom | k-points | Energy (eV) | Pressure (GPa) | Largest force (eV/Å) |
| --- | --- | --- | --- | --- | --- | --- | --- | --- |
| VASP | r2scan+rvv10 (spin) | 500 | Cr4Se6 | 20.448 | 5 | −159.15712 |  | 0.0260 |
| VASP | r2scan+rvv10 (spin) | 600 | Cr4Se6 | 20.152 | 10 | −159.24291 | 0.026 | 0.0218 |
| VASP | r2scan+rvv10 | 500 | Cr4Se6 | 20.152 | 23 | −151.34299 |  | 0.2298 |
| VASP | r2scan+rvv10 (spin) | 500 | Cr4Se6 | 20.152 | 23 | −159.18014 |  | 0.0368 |
| VASP | r2scan+rvv10 (spin) | 500 | Cr4Se6 | 20.152 | 23 | −159.08318 |  | 0.4838 |
| VASP | r2scan+rvv10 (spin) | 500 | Cr4Se6 | 20.152 | 23 | −159.10933 |  | 0.0883 |
| VASP | r2scan+rvv10 (spin) | 500 | Cr4Se6 | 20.152 | 23 | −159.09112 |  | 0.4607 |
| VASP | r2scan+rvv10 (spin) | 500 | Cr8Se12 | 20.152 | 36 | −318.13685 |  | 0.1858 |
| VASP | r2scan+rvv10 (spin) | 500 | Cr4Se6 | 20.152 | 24 | −159.17714 |  | 0.0370 |
| VASP | r2scan+rvv10 (spin) | 500 | Cr8Se12 | 20.152 | 36 | −318.04771 |  | 0.1329 |
| VASP | r2scan+rvv10 (spin) | 600 | Cr4Se6 | 20.152 | 43 | −159.24755 | 0.060 | 0.0257 |
| VASP | r2scan+rvv10 (spin) | 500 | Yb3Se4 | 27.152 | 12 | −175.20231 |  | 0.0594 |
| VASP | r2scan+rvv10 (spin) | 600 | Yb3Se4 | 26.751 | 19 | −175.27161 | −0.081 | 0.0187 |
| VASP | r2scan+rvv10 | 500 | Yb3Se4 | 26.751 | 42 | −174.81284 |  | 0.1066 |
| VASP | r2scan+rvv10 (spin) | 500 | Yb3Se4 | 26.751 | 42 | −175.20474 |  | 0.0196 |
| VASP | r2scan+rvv10 (spin) | 500 | Yb3Se4 | 26.751 | 42 | −175.19433 |  | 0.0412 |
| VASP | r2scan+rvv10 (spin) | 500 | Yb3Se4 | 26.751 | 42 | −175.19551 |  | 0.0800 |
| VASP | r2scan+rvv10 (spin) | 500 | Yb6Se8 | 26.751 | 36 | −350.39782 |  | 0.0248 |
| VASP | r2scan+rvv10 (spin) | 500 | Yb6Se8 | 26.751 | 21 | −350.38234 |  | 0.1099 |
| VASP | r2scan+rvv10 (spin) | 500 | Yb6Se8 | 26.751 | 21 | −350.38578 |  | 0.0526 |
| VASP | r2scan+rvv10 (spin) | 600 | Yb3Se4 | 26.751 | 80 | −175.27082 | 0.611 | 0.0190 |
| VASP | r2scan+rvv10 (spin) | 500 | U2Cr2Se6 | 22.443 | 11 | −290.08552 |  | 0.0597 |
| VASP | r2scan+rvv10 (spin) | 600 | U2Cr2Se6 | 21.978 | 15 | −289.79633 | 0.001 | 0.0112 |
| VASP | r2scan+rvv10 (spin) | 500 | U2Cr2Se6 | 21.978 | 28 | −290.00997 |  | 0.2441 |
| VASP | r2scan+rvv10 (spin) | 500 | U2Cr2Se6 | 21.978 | 28 | −290.21746 |  | 0.0943 |
| VASP | r2scan+rvv10 (spin) | 500 | U4Cr4Se12 | 21.978 | 28 | −579.79492 |  | 0.1673 |
| VASP | r2scan+rvv10 (spin) | 500 | U2Cr2Se6 | 21.978 | 34 | −290.21905 |  | 0.0920 |
| VASP | r2scan+rvv10 (spin) | 500 | U2Cr2Se6 | 21.978 | 28 | −289.89460 |  | 0.3716 |
| VASP | r2scan+rvv10 (spin) | 500 | U4Cr4Se12 | 21.978 | 28 | −579.88912 |  | 0.2304 |
| VASP | r2scan+rvv10 (spin) | 500 | U4Cr4Se12 | 21.978 | 18 | −580.02547 |  | 0.2422 |
| VASP | r2scan+rvv10 (spin) | 500 | U4Cr4Se12 | 21.978 | 18 | −579.84524 |  | 0.3871 |
| VASP | r2scan+rvv10 (spin) | 600 | U2Cr2Se6 | 21.978 | 52 | −289.79327 | 0.114 | 0.0056 |
| VASP | r2scan+rvv10 (spin) | 500 | Yb4U2Se8 | 23.997 | 6 | −439.23931 |  | 0.1601 |
| VASP | r2scan+rvv10 (spin) | 600 | Yb4U2Se8 | 23.778 | 6 | −439.37738 | 0.022 | 0.0132 |
| VASP | r2scan+rvv10 | 500 | Yb4U2Se8 | 23.778 | 13 | −436.22462 |  | 0.1936 |
| VASP | r2scan+rvv10 (spin) | 500 | Yb4U2Se8 | 23.778 | 13 | −439.26689 |  | 0.0139 |
| VASP | r2scan+rvv10 (spin) | 500 | Yb4U2Se8 | 23.778 | 13 | −439.21433 |  | 0.0039 |
| VASP | r2scan+rvv10 (spin) | 500 | Yb4U2Se8 | 23.774 | 8 | −439.32747 |  | 0.2358 |
| VASP | r2scan+rvv10 (spin) | 500 | Yb4U2Se8 | 23.778 | 6 | −439.26205 |  | 0.0155 |
| VASP | r2scan+rvv10 (spin) | 500 | Yb4U2Se8 | 23.774 | 8 | −439.35397 |  | 0.2091 |
| VASP | r2scan+rvv10 (spin) | 600 | Yb4U2Se8 | 23.774 | 42 | −439.47304 | 0.320 | 0.2055 |
| VASP | r2scan+rvv10 (spin) | 500 | Yb4U2Se8 | 23.774 | 20 | −439.35818 |  | 0.2094 |
| VASP | r2scan+rvv10 (spin) | 500 | Yb4U2Se8 | 23.774 | 20 | −439.30425 |  | 0.2255 |
| VASP | r2scan+rvv10 (spin) | 500 | Yb8U4Se16 | 23.774 | 34 | −878.57755 |  | 0.2478 |
| VASP | r2scan+rvv10 (spin) | 500 | Yb4U2Se8 | 23.774 | 31 | −439.35905 |  | 0.2099 |
| VASP | r2scan+rvv10 (spin) | 500 | Li2Se1 | 17.959 | 10 | −26.54861 |  | 0.0000 |
| VASP | r2scan+rvv10 | 600 | Li2Se1 | 17.710 | 8 | −26.54874 | −0.004 | 0.0000 |
| VASP | r2scan+rvv10 | 600 | Li2Se1 | 17.710 | 20 | −26.55889 | −0.231 | 0.0000 |
| VASP | r2scan+rvv10 (spin) | 500 | Yb1Se1 | 24.492 | 10 | −53.38772 |  | 0.0000 |
| VASP | r2scan+rvv10 (spin) | 600 | Yb1Se1 | 24.190 | 20 | −53.41900 | −0.140 | 0.0000 |
| VASP | r2scan+rvv10 (spin) | 600 | Yb1Se1 | 24.142 | 20 | −53.41872 | −0.014 | 0.0000 |
| VASP | r2scan+rvv10 (spin) | 500 | Yb1Se1 | 24.190 | 35 | −53.39002 |  | 0.0000 |
| VASP | r2scan+rvv10 | 500 | Yb1Se1 | 24.190 | 35 | −53.39002 |  | 0.0000 |
| VASP | r2scan+rvv10 | 600 | Yb1Se1 | 24.190 | 84 | −53.41740 | −0.254 | 0.0000 |
| VASP | r2scan+rvv10 (spin) | 500 | Cr1 | 11.287 | 29 | −16.23287 |  | 0.0000 |
| VASP | r2scan+rvv10 | 600 | Cr1 | 11.220 | 72 | −16.24287 | 0.276 | 0.0000 |
| VASP | r2scan+rvv10 (spin) | 500 | Cr1 | 11.220 | 145 | −16.23006 |  | 0.0000 |
| VASP | r2scan+rvv10 | 500 | Cr1 | 11.220 | 145 | −16.23006 |  | 0.0000 |
| VASP | r2scan+rvv10 (spin) | 500 | Cr2 | 11.220 | 85 | −32.76103 |  | 0.0000 |
| VASP | r2scan+rvv10 (spin) | 500 | Cr2 | 11.220 | 333 | −32.45918 |  | 0.0000 |
| VASP | r2scan+rvv10 (spin) | 500 | Cr4 | 11.220 | 45 | −64.91827 |  | 0.0000 |
| VASP | r2scan+rvv10 (spin) | 500 | Cr4 | 11.220 | 115 | −64.92088 |  | 0.0002 |
| VASP | r2scan+rvv10 (spin) | 500 | Cr1 | 12.804 | 120 | −16.06865 |  | 0.0000 |
| VASP | r2scan+rvv10 (spin) | 500 | Cr2 | 12.804 | 70 | −32.92302 |  | 0.0000 |
| VASP | r2scan+rvv10 (spin) | 500 | Cr1 | 12.804 | 125 | −16.07335 |  | 0.0000 |
| VASP | r2scan+rvv10 (spin) | 600 | Cr2 | 12.816 | 44 | −32.94924 | −0.121 | 0.0000 |
| VASP | r2scan+rvv10 (spin) | 600 | Cr2 | 12.816 | 168 | −32.94986 | −0.245 | 0.0000 |
| VASP | r2scan+rvv10 (spin) | 500 | Cr1 | 12.816 | 120 | −16.06650 |  | 0.0000 |
| VASP | r2scan+rvv10 (spin) | 500 | Cr2 | 12.816 | 70 | −32.92281 |  | 0.0000 |
| VASP | r2scan+rvv10 (spin) | 500 | Cr1 | 12.816 | 125 | −16.07122 |  | 0.0000 |
| VASP | r2scan+rvv10 (spin) | 500 | Cr2 | 12.816 | 333 | −32.14680 |  | 0.0000 |
| VASP | r2scan+rvv10 (spin) | 500 | Cr1 | 12.816 | 145 | −16.07361 |  | 0.0000 |
| VASP | r2scan+rvv10 (spin) | 500 | U2 | 19.669 | 28 | −159.56352 |  | 0.0463 |
| VASP | r2scan+rvv10 (spin) | 600 | U2 | 19.451 | 90 | −159.58393 | 0.056 | 0.0017 |
| VASP | r2scan+rvv10 (spin) | 600 | U2 | 19.450 | 90 | −159.58393 | 0.063 | 0.0016 |
| VASP | r2scan+rvv10 (spin) | 500 | U2 | 19.451 | 193 | −159.57317 |  | 0.0028 |
| VASP | r2scan+rvv10 | 500 | U2 | 19.451 | 193 | −159.57317 |  | 0.0026 |
| VASP | r2scan+rvv10 | 600 | U2 | 19.451 | 460 | −159.57614 | 0.246 | 0.0021 |
